# A pull to the peak of the stress for F1-1: Li4MgN2O8

Its self-consistent runs, the preliminary ones and those for corrections included. Energies and band edges depend on the cutoff and k-points, and different programs and functionals share no zero. A gap that is reported also takes in k-points off these meshes
| Program | Functional | Cutoff (eV) | Cell | Å³/atom | k-points | Energy (eV) | Band edges on its mesh (eV) | Pressure (GPa) | Largest force (eV/Å) |
| --- | --- | --- | --- | --- | --- | --- | --- | --- | --- |
| Our DFT code | r2scan+rvv10 | 500 | Li16Mg4N8O32 | 9.443 | 10 | −32249.36078 | 4.0960 6.0241 | 0.002 | 0.0022 |
| Our DFT code | r2scan+rvv10 | 500 | Li16Mg4N8O32 | 9.443 | 37 | −32249.36066 | 4.0960 6.0235 | 0.002 | 0.0023 |
| Our DFT code | r2scan+rvv10 | 500 | Li16Mg4N8O32 | 9.484 | 16 | −32249.34173 | 4.0253 6.0048 | −0.243 | 0.0019 |
| Our DFT code | r2scan+rvv10 | 500 | Li16Mg4N8O32 | 9.580 | 16 | −32249.32503 | 3.9267 5.8963 | −0.788 | 0.0017 |
| Our DFT code | r2scan+rvv10 | 500 | Li16Mg4N8O32 | 9.580 | 16 | −32249.33065 | 3.9071 5.9433 | −0.734 | 0.0007 |
| Our DFT code | r2scan+rvv10 | 500 | Li16Mg4N8O32 | 9.484 | 16 | −32249.32633 | 4.0381 5.9999 | −0.284 | 0.0011 |
| Our DFT code | r2scan+rvv10 | 500 | Li16Mg4N8O32 | 9.484 | 16 | −32249.33650 | 4.0256 6.0037 | −0.234 | 0.0010 |
| Our DFT code | r2scan+rvv10 | 500 | Li16Mg4N8O32 | 9.484 | 16 | −32249.32711 | 4.0258 6.0008 | −0.219 | 0.0009 |
| Our DFT code | r2scan+rvv10 | 500 | Li16Mg4N8O32 | 9.504 | 16 | −32249.34279 | 3.9977 5.9958 | −0.337 | 0.0020 |
| Our DFT code | r2scan+rvv10 | 500 | Li16Mg4N8O32 | 9.682 | 16 | −32249.09740 | 3.7371 5.9091 | −1.190 | 0.0016 |
| Our DFT code | r2scan+rvv10 | 500 | Li16Mg4N8O32 | 9.910 | 16 | −32248.42682 | 3.5009 5.7709 | −1.970 | 0.0093 |
| Our DFT code | r2scan+rvv10 | 500 | Li16Mg4N8O32 | 9.917 | 16 | −32248.42914 | 3.4814 5.7725 | −1.961 | 0.0040 |
| Our DFT code | r2scan+rvv10 | 500 | Li16Mg4N8O32 | 10.139 | 16 | −32247.52817 | 3.3410 5.5796 | −2.281 | 0.0073 |
| Our DFT code | r2scan+rvv10 | 500 | Li16Mg4N8O32 | 10.158 | 16 | −32247.53313 | 3.3100 5.5766 | −2.252 | 0.0070 |
| Our DFT code | r2scan+rvv10 | 500 | Li16Mg4N8O32 | 10.165 | 16 | −32247.53333 | 3.2988 5.5756 | −2.273 | 0.0097 |
| Our DFT code | r2scan+rvv10 | 500 | Li16Mg4N8O32 | 10.401 | 16 | −32246.93393 | 3.3288 5.1846 | −0.685 | 0.0040 |
| Our DFT code | r2scan+rvv10 | 500 | Li16Mg4N8O32 | 10.412 | 16 | −32247.05144 | 3.2491 5.2047 | −0.320 | 0.0091 |
| Our DFT code | r2scan+rvv10 | 500 | Li16Mg4N8O32 | 10.419 | 16 | −32247.06044 | 3.2572 5.2002 | −0.508 | 0.0070 |
| Our DFT code | r2scan+rvv10 | 500 | Li16Mg4N8O32 | 10.415 | 16 | −32247.06056 | 3.2628 5.2022 | −0.488 | 0.0075 |
| Our DFT code | r2scan+rvv10 | 500 | Li16Mg4N8O32 | 10.412 | 16 | −32247.06062 | 3.2643 5.2044 | −0.466 | 0.0030 |
| Our DFT code | r2scan+rvv10 | 500 | Li16Mg4N8O32 | 10.043 | 16 | −32247.99719 | 3.3841 5.6703 | −2.209 | 0.0046 |
| Our DFT code | r2scan+rvv10 | 500 | Li16Mg4N8O32 | 10.285 | 16 | −32247.14829 | 3.2372 5.4024 | −1.868 | 0.0035 |
| Our DFT code | r2scan+rvv10 | 500 | Li16Mg4N8O32 | 10.267 | 16 | −32247.16447 | 3.2242 5.3993 | −1.425 | 0.0065 |
| Our DFT code | r2scan+rvv10 | 500 | Li16Mg4N8O32 | 10.262 | 16 | −32247.16605 | 3.2364 5.4041 | −1.485 | 0.0069 |
| Our DFT code | r2scan+rvv10 | 500 | Li16Mg4N8O32 | 10.104 | 16 | −32247.76668 | 3.3413 5.6223 | −2.281 | 0.0058 |
| Our DFT code | r2scan+rvv10 | 500 | Li16Mg4N8O32 | 10.225 | 16 | −32247.32091 | 3.2688 5.4975 | −2.047 | 0.0115 |
| Our DFT code | r2scan+rvv10 | 500 | Li16Mg4N8O32 | 10.217 | 16 | −32247.32819 | 3.2593 5.4940 | −1.755 | 0.0064 |
| Our DFT code | r2scan+rvv10 | 500 | Li16Mg4N8O32 | 10.211 | 16 | −32247.32856 | 3.2635 5.4998 | −1.760 | 0.0104 |
